# A shear to the peak of the stress for F2-1: TiSi3PbSe9

Its self-consistent runs, the preliminary ones and those for corrections included. Energies and band edges depend on the cutoff and k-points, and different programs and functionals share no zero. A gap that is reported also takes in k-points off these meshes
| Program | Functional | Cutoff (eV) | Cell | Å³/atom | k-points | Energy (eV) | Band edges on its mesh (eV) | Pressure (GPa) | Largest force (eV/Å) |
| --- | --- | --- | --- | --- | --- | --- | --- | --- | --- |
| Our DFT code | r2scan+rvv10 | 500 | Pb4Ti4Si12Se36 | 26.512 | 10 | −262549.63658 | 6.0537 6.8892 | −0.001 | 0.0016 |
| Our DFT code | r2scan+rvv10 | 500 | Pb4Ti4Si12Se36 | 26.512 | 20 | −262549.63538 | 6.0561 6.8883 | −0.000 | 0.0015 |
| Our DFT code | r2scan+rvv10 | 500 | Pb4Ti4Si12Se36 | 26.512 | 19 | −262549.63509 | 6.0561 6.8888 | −0.000 | 0.0014 |
| Our DFT code | r2scan+rvv10 | 500 | Pb4Ti4Si12Se36 | 26.512 | 14 | −262549.63349 | 6.0445 6.8821 | −0.005 | 0.0011 |
| Our DFT code | r2scan+rvv10 | 500 | Pb4Ti4Si12Se36 | 26.778 | 14 | −262549.60143 | 5.8905 6.7614 | −0.286 | 0.0024 |
| Our DFT code | r2scan+rvv10 | 500 | Pb4Ti4Si12Se36 | 26.778 | 14 | −262549.61639 | 5.9067 6.7565 | −0.201 | 0.0010 |
| Our DFT code | r2scan+rvv10 | 500 | Pb4Ti4Si12Se36 | 26.778 | 14 | −262549.62186 | 5.9128 6.7604 | −0.156 | 0.0016 |
| Our DFT code | r2scan+rvv10 | 500 | Pb4Ti4Si12Se36 | 26.512 | 14 | −262549.62287 | 6.0428 6.8737 | −0.035 | 0.0020 |
| Our DFT code | r2scan+rvv10 | 500 | Pb4Ti4Si12Se36 | 26.512 | 14 | −262549.62786 | 6.0443 6.8817 | −0.022 | 0.0012 |
| Our DFT code | r2scan+rvv10 | 500 | Pb4Ti4Si12Se36 | 26.520 | 14 | −262549.63388 | 6.0414 6.8804 | 0.000 | 0.0011 |
| Our DFT code | r2scan+rvv10 | 500 | Pb4Ti4Si12Se36 | 26.543 | 14 | −262549.61559 | 6.0080 6.8571 | −0.016 | 0.0021 |
| Our DFT code | r2scan+rvv10 | 500 | Pb4Ti4Si12Se36 | 26.512 | 14 | −262549.61599 | 6.0245 6.8698 | −0.000 | 0.0015 |
| Our DFT code | r2scan+rvv10 | 500 | Pb4Ti4Si12Se36 | 26.506 | 14 | −262549.61600 | 6.0271 6.8721 | 0.002 | 0.0011 |
| Our DFT code | r2scan+rvv10 | 500 | Pb4Ti4Si12Se36 | 26.488 | 14 | −262549.60591 | 6.0514 6.8613 | −0.015 | 0.0020 |
| Our DFT code | r2scan+rvv10 | 500 | Pb4Ti4Si12Se36 | 26.354 | 14 | −262549.63690 | 6.1266 6.9196 | −0.027 | 0.0016 |
| Our DFT code | r2scan+rvv10 | 500 | Pb4Ti4Si12Se36 | 26.277 | 14 | −262549.64410 | 6.1659 6.9503 | −0.017 | 0.0010 |
| Our DFT code | r2scan+rvv10 | 500 | Pb4Ti4Si12Se36 | 26.251 | 14 | −262549.64461 | 6.1796 6.9622 | −0.001 | 0.0022 |
| Our DFT code | r2scan+rvv10 | 500 | Pb4Ti4Si12Se36 | 26.513 | 14 | −262549.62724 | 6.0327 6.8766 | 0.004 | 0.0015 |
| Our DFT code | r2scan+rvv10 | 500 | Pb4Ti4Si12Se36 | 26.524 | 14 | −262549.62731 | 6.0271 6.8719 | −0.000 | 0.0007 |
| Our DFT code | r2scan+rvv10 | 500 | Pb4Ti4Si12Se36 | 26.497 | 14 | −262549.60413 | 6.0382 6.8619 | −0.018 | 0.0010 |
| Our DFT code | r2scan+rvv10 | 500 | Pb4Ti4Si12Se36 | 26.413 | 14 | −262549.62092 | 6.0979 6.8967 | −0.026 | 0.0012 |
| Our DFT code | r2scan+rvv10 | 500 | Pb4Ti4Si12Se36 | 26.163 | 14 | −262549.60680 | 6.2381 7.0131 | 0.034 | 0.0008 |
| Our DFT code | r2scan+rvv10 | 500 | Pb4Ti4Si12Se36 | 26.319 | 14 | −262549.62855 | 6.1532 6.9370 | −0.013 | 0.0027 |
| Our DFT code | r2scan+rvv10 | 500 | Pb4Ti4Si12Se36 | 26.291 | 14 | −262549.62902 | 6.1683 6.9495 | −0.004 | 0.0007 |
| Our DFT code | r2scan+rvv10 | 500 | Pb4Ti4Si12Se36 | 26.279 | 14 | −262549.62907 | 6.1742 6.9548 | −0.001 | 0.0011 |
| Our DFT code | r2scan+rvv10 | 500 | Pb4Ti4Si12Se36 | 26.515 | 14 | −262549.62206 | 6.0259 6.8719 | 0.002 | 0.0017 |
| Our DFT code | r2scan+rvv10 | 500 | Pb4Ti4Si12Se36 | 26.495 | 14 | −262549.60837 | 6.0328 6.8700 | −0.005 | 0.0018 |
| Our DFT code | r2scan+rvv10 | 500 | Pb4Ti4Si12Se36 | 26.472 | 14 | −262549.60980 | 6.0478 6.8771 | −0.009 | 0.0007 |
| Our DFT code | r2scan+rvv10 | 500 | Pb4Ti4Si12Se36 | 26.330 | 14 | −262549.61464 | 6.1485 6.9382 | −0.004 | 0.0012 |
| Our DFT code | r2scan+rvv10 | 500 | Pb4Ti4Si12Se36 | 26.355 | 14 | −262549.61558 | 6.1327 6.9247 | −0.006 | 0.0017 |
| Our DFT code | r2scan+rvv10 | 500 | Pb4Ti4Si12Se36 | 26.299 | 14 | −262549.61593 | 6.1680 6.9495 | 0.002 | 0.0008 |
| Our DFT code | r2scan+rvv10 | 500 | Pb4Ti4Si12Se36 | 26.320 | 14 | −262549.61624 | 6.1546 6.9402 | −0.001 | 0.0019 |
